# Excerpts of the DFT runs: KRb4Mg9Au4H27

Calculated with VASP (r²SCAN+rVV10).

The nominal charges in KRb4Mg9Au4H27 are K +1, Rb +1, Mg +2, Au +1 and H -1.

VASP, the last line of OSZICAR for every state that had DFT:
polymorph S4, state S4, 45 atoms: 1 F= -.40858242E+03 E0= -.40858242E+03  d E =-.199823E-28
    E0 / atoms = -408.58242 / 45 = -9.07961 eV
polymorph S8, state S8, 45 atoms: 1 F= -.40854567E+03 E0= -.40854567E+03  d E =-.157023E-25
    E0 / atoms = -408.54567 / 45 = -9.07879 eV
polymorph F1, state F1-1, 45 atoms: 1 F= -.40854367E+03 E0= -.40854367E+03  d E =-.714401E-33
    E0 / atoms = -408.54367 / 45 = -9.07875 eV
polymorph F1, state F1-2, 45 atoms: 1 F= -.40852820E+03 E0= -.40852820E+03  d E =-.243412E-28
    E0 / atoms = -408.52820 / 45 = -9.07840 eV
polymorph S5, state S2, 45 atoms: 1 F= -.40851282E+03 E0= -.40851282E+03  d E =-.756613E-27
    E0 / atoms = -408.51282 / 45 = -9.07806 eV
polymorph S9, state S9, 45 atoms: 1 F= -.40851144E+03 E0= -.40851144E+03  d E =-.363976E-35
    E0 / atoms = -408.51144 / 45 = -9.07803 eV
polymorph S5, state S5, 45 atoms: 1 F= -.40849852E+03 E0= -.40849852E+03  d E =-.269519E-29
    E0 / atoms = -408.49852 / 45 = -9.07774 eV
polymorph F1, state F1-3, 45 atoms: 1 F= -.40848915E+03 E0= -.40848915E+03  d E =-.582874E-20
    E0 / atoms = -408.48915 / 45 = -9.07754 eV
polymorph S12, state S12, 45 atoms: 1 F= -.40847651E+03 E0= -.40847651E+03  d E =-.167535E-54
    E0 / atoms = -408.47651 / 45 = -9.07726 eV
polymorph S16, state S16, 45 atoms: 1 F= -.40846627E+03 E0= -.40846627E+03  d E =-.483523E-20
    E0 / atoms = -408.46627 / 45 = -9.07703 eV
polymorph F1, state F1-4, 45 atoms: 1 F= -.40842377E+03 E0= -.40842377E+03  d E =-.914234E-44
    E0 / atoms = -408.42377 / 45 = -9.07608 eV
polymorph S15, state S15, 45 atoms: 1 F= -.40840728E+03 E0= -.40840728E+03  d E =-.681277E-82
    E0 / atoms = -408.40728 / 45 = -9.07572 eV
polymorph S15, state S51, 45 atoms: 1 F= -.40833311E+03 E0= -.40833311E+03  d E =-.183408E-16
    E0 / atoms = -408.33311 / 45 = -9.07407 eV
polymorph S119, state S119, 45 atoms: 1 F= -.40806666E+03 E0= -.40806666E+03  d E =-.182925E-62
    E0 / atoms = -408.06666 / 45 = -9.06815 eV
polymorph S142, state S142, 45 atoms: 1 F= -.40806125E+03 E0= -.40806125E+03  d E =-.313355E-55
    E0 / atoms = -408.06125 / 45 = -9.06803 eV
polymorph S395, state S360, 45 atoms: 1 F= -.40802500E+03 E0= -.40802500E+03  d E =-.449411E-20
    E0 / atoms = -408.02500 / 45 = -9.06722 eV
polymorph S395, state S395, 45 atoms: 1 F= -.40797334E+03 E0= -.40797334E+03  d E =-.513809E-25
    E0 / atoms = -407.97334 / 45 = -9.06607 eV
polymorph S680, state S680, 45 atoms: 1 F= -.40758191E+03 E0= -.40758191E+03  d E =-.641139E-59
    E0 / atoms = -407.58191 / 45 = -9.05738 eV
polymorph S1025, state S1025, 45 atoms: 1 F= -.40751230E+03 E0= -.40751230E+03  d E =-.322633E-74
    E0 / atoms = -407.51230 / 45 = -9.05583 eV
polymorph F1, state F1-SQS, 45 atoms: 1 F= -.40741988E+03 E0= -.40741988E+03  d E =-.547387E-36
    E0 / atoms = -407.41988 / 45 = -9.05378 eV

VASP's OSZICAR for state F1-1:
       N       E                     dE             d eps       ncg     rms          rms(c)
DAV:   1    -0.408639657776E+03   -0.40864E+03   -0.68132E+00  5496   0.172E+01    0.485E+01
DAV:   2    -0.408598472746E+03    0.41185E-01   -0.99874E-01  6984   0.508E+00    0.421E+01
DAV:   3    -0.409026160461E+03   -0.42769E+00   -0.39480E+00  6944   0.584E+00    0.828E+02
DAV:   4    -0.407717423179E+03    0.13087E+01   -0.16655E+01  6128   0.951E+00    0.184E+02
DAV:   5    -0.408520563054E+03   -0.80314E+00   -0.87832E+00  7392   0.323E+00    0.227E+01
DAV:   6    -0.408561943008E+03   -0.41380E-01   -0.45885E-01  7016   0.200E+00    0.296E+01
DAV:   7    -0.408561121970E+03    0.82104E-03   -0.33089E-02  7432   0.455E-01    0.305E+01
DAV:   8    -0.408557299594E+03    0.38224E-02   -0.39692E-03  6864   0.242E-01    0.300E+01
DAV:   9    -0.408547925734E+03    0.93739E-02   -0.35254E-03  5784   0.204E-01    0.268E+01
DAV:  10    -0.408548348560E+03   -0.42283E-03   -0.13687E-03  7408   0.115E-01    0.257E+01
DAV:  11    -0.408548409038E+03   -0.60477E-04   -0.16188E-04  4616   0.539E-02    0.251E+01
DAV:  12    -0.408547702023E+03    0.70701E-03   -0.27341E-04  4968   0.398E-02    0.238E+01
DAV:  13    -0.408547137294E+03    0.56473E-03   -0.13244E-04  4096   0.399E-02    0.227E+01
DAV:  14    -0.408545626467E+03    0.15108E-02   -0.22556E-03  6840   0.947E-02    0.168E+01
DAV:  15    -0.408545037655E+03    0.58881E-03   -0.54001E-04  4896   0.667E-02    0.147E+01
DAV:  16    -0.408543985887E+03    0.10518E-02   -0.25903E-03  6520   0.796E-02    0.906E+00
DAV:  17    -0.408543662258E+03    0.32363E-03   -0.26404E-03  6040   0.772E-02    0.348E+00
DAV:  18    -0.408543632427E+03    0.29831E-04   -0.87210E-04  5176   0.641E-02    0.127E+00
DAV:  19    -0.408543646973E+03   -0.14547E-04   -0.37907E-04  3376   0.536E-02    0.374E-01
DAV:  20    -0.408543659776E+03   -0.12803E-04   -0.15181E-04  3200   0.386E-02    0.760E-02
DAV:  21    -0.408543665797E+03   -0.60205E-05   -0.30829E-05  2784   0.321E-02
   1 F= -.40854367E+03 E0= -.40854367E+03  d E =-.714401E-33

VASP's OUTCAR for state F1-1, positions and forces, with the atoms in the order H H H H H H H H H H H H H H H H H H H H H H H H H H H Mg Mg Mg Mg Mg Mg Mg Mg Mg K Rb Rb Rb Rb Au Au Au Au:
 POSITION                                       TOTAL-FORCE (eV/Angst)
 -----------------------------------------------------------------------------------
      5.81399      6.93952      0.04078        -0.000978     -0.000366     -0.006376
      1.38063      3.02236      4.40707         0.007303     -0.009906     -0.001614
      6.20581      0.02086      0.53696        -0.001228     -0.001037     -0.001594
      0.03130      6.92903      0.07694         0.002326     -0.000330      0.000491
      4.13180      3.72224      5.23418        -0.003015     -0.012223     -0.015555
      0.37684      0.05757      0.27881         0.003620     -0.006844      0.002379
      2.93039      6.96003      0.09251        -0.004466     -0.001700     -0.000492
     -0.50586      1.54956      3.29708         0.003644      0.000689     -0.000378
      3.26450      0.07625      0.38004        -0.002238     -0.005232      0.001550
      7.31170      5.05239      1.69506        -0.002070      0.002272      0.000239
      4.13972      0.24126      7.52344         0.004341     -0.016532     -0.010890
      7.27749      7.58013      2.03521        -0.003145      0.001648     -0.001264
      1.46870      5.06966      1.56145         0.000796      0.003054     -0.001944
      3.96693      1.42724      2.89943         0.000789      0.006963      0.006844
      1.49222      7.59703      2.04921         0.000397      0.003049      0.001726
      4.37716      4.99277      1.63106         0.000875      0.005151     -0.000047
     -0.69306      0.22364      7.60719        -0.003910     -0.005858     -0.005448
      4.37859      7.54601      2.05553         0.000633      0.001441      0.000457
      0.07982      5.71722      6.30329        -0.001658     -0.004463     -0.000787
     -1.82339      3.68170      4.34396        -0.025885     -0.009614     -0.010063
      0.15780      6.18969      3.88968        -0.000598      0.000054     -0.001681
      2.79398      5.51893      6.26599         0.000960     -0.001107     -0.001559
      4.18387      7.67149      4.97277        -0.000962      0.003531      0.012941
      2.80512      5.76856      3.84786         0.000998      0.001329     -0.000985
     -2.88961      5.41345      6.25146        -0.000463      0.000171     -0.002386
     -1.61806      7.64741      5.09294         0.000367      0.006636      0.011097
      5.78776      5.99487      3.82971         0.003653     -0.001474      0.003253
      4.36888      8.29882      0.14818         0.000749     -0.000550     -0.001897
      7.28128      8.25797      0.13636        -0.003235     -0.001559      0.003455
      1.46781      8.28370      0.15076        -0.001633      0.003449      0.001002
      5.82865      6.18538      1.86389        -0.000662     -0.004523     -0.008089
      0.01765      6.23135      1.93940        -0.001867      0.010278      0.006529
      2.93655      6.19773      1.94286         0.000146     -0.002487     -0.003768
     -1.38925      5.66304      5.00045         0.000309     -0.003116     -0.003938
      1.39372      5.04509      5.01604         0.000908     -0.000922     -0.002558
      4.32171      5.70089      5.06411         0.002006      0.000825     -0.001610
      6.16311     -0.11928      3.47881         0.003216     -0.000845     -0.001309
      1.63541     -0.23681      4.37764         0.001967     -0.003381     -0.002610
      1.66700      2.32081      1.44658         0.000137     -0.002521     -0.003314
     -2.60814      2.24771      6.67648        -0.002859      0.000662      0.003064
      6.09630      2.71726      1.02087         0.000483      0.004408     -0.000209
      4.03771      2.61022      4.01738         0.001077      0.011707      0.011570
     -0.28674      3.07028      4.20597         0.018471      0.028733      0.027577
     -0.99961     -0.84566      6.41943         0.006260     -0.001625     -0.000795
      4.39487     -0.82892      6.32327        -0.005559      0.002164     -0.001016
 -----------------------------------------------------------------------------------
    total drift:                                0.003562      0.011808      0.017027
